# Charges and bonding: LiCrGaCuCl6, polymorph S5

The nominal charges in LiCrGaCuCl6 are Li +1, Cr +3, Ga +1, Cu +1 and Cl -1.

Charges and bonding of LiCrGaCuCl6 in polymorph S5
Structure: S5 (P1), 20 atoms
Spins: collinear, with opposed sublattices, the lowest order found in this cell; U − J: Cr 1.3 eV, as calculated in VASP for this composition, chosen within the range tried to match half of HSE06's gap
Method: Bader basins of the density in r²SCAN+U with rVV10, by critic2

Bader charges (e) and basin volumes (Å³), as each element's mean (± is the change with lighter settings and to HSE06, and at least 0.01)
Li: +0.91 ± 0.01, nominal charge +1, volume 3.7
Cr: +1.38 ± 0.01, nominal charge +3, volume 11.4
Ga: +1.14 ± 0.02, nominal charge +1, volume 16.0, sites from +1.13 to +1.15
Cu: +0.65 ± 0.02, nominal charge +1, volume 15.9
Cl: -0.68 ± 0.01, nominal charge -1, volume 29.6, sites from -0.78 to -0.59
Nominal charges are assumed with the formula, for every polymorph alike, and need not be this structure's oxidation states

Hirshfeld charges (e), as each element's mean
Li +0.10, Cr +0.33, Ga +0.25, Cu +0.16, Cl -0.14

Least density on the line between neighbours (e/Å³), as a mean, with their mean distance and the ELF there
Ga–Cl: 0.54 at 2.26 Å, ELF 0.30
Ga–Ga: 0.52 at 2.39 Å, ELF 0.79
Cu–Cl: 0.48 at 2.29 Å, ELF 0.20
Cr–Cl: 0.31 at 2.52 Å, ELF 0.14
Li–Cl: 0.08 at 2.56 Å, ELF 0.02

Range of the smooth density's electrostatic energy at the nuclei, among each element's sites (eV; not core levels: no exchange, correlation or one-centre terms)
Li 0.03, Cr 0.02, Ga 0.19, Cu 0.28, Cl 0.76

Moments of 0.1 μB or more, in spheres (radii Cr 1.08 Å; the spin outside is missed, so projected moments can be larger)
Cr +3.44, -3.44

Wall time and hardware
r²SCAN+rVV10+U, self-consistent (for the charges), in VASP at 600 eV, 20 atoms of S5 (P1), 20 k-points, 102 bands: 1004 s on 16 CPU cores (AMD EPYC)
r²SCAN+rVV10+U, ELF of converged orbitals (for the charges), in VASP at 600 eV, 20 atoms of S5 (P1), 20 k-points, 104 bands: 14 s on 16 CPU cores (AMD EPYC)
r²SCAN+U, self-consistent (for the charges' error bars), in VASP at 500 eV, 20 atoms of S5 (P1), 4 k-points, 101 bands: 74 s on 16 CPU cores (AMD EPYC)
HSE06, self-consistent from converged r²SCAN+U orbitals (for the charges' error bars), in VASP at 500 eV, 20 atoms of S5 (P1), 4 k-points, 96 bands: 252 s on 16 CPU cores (AMD EPYC)
Bader basins in critic2, 20 atoms of S5 (P1), grid 108×108×240: 10.3 s with 16 CPU threads (AMD EPYC)
Hirshfeld charges in critic2, 20 atoms of S5 (P1), grid 108×108×240: 24.1 s with 16 CPU threads (AMD EPYC)
